# The study of a defect in HSE06 for S4: Na8Li7Ga7Cu8Br30

Its self-consistent runs, the preliminary ones and those for corrections included. Energies and band edges depend on the program, functional, cutoff and k-points. A gap that is reported also takes in k-points off these meshes. Identical rows are listed once. VASP's pressures are less well converged than its energies
| Program | Functional | Cutoff (eV) | Cell | Å³/atom | k-points | Energy (eV) | Band edges on its mesh (eV) | Pressure (GPa) | Largest force (eV/Å) |
| --- | --- | --- | --- | --- | --- | --- | --- | --- | --- |
| Our DFT code | r2scan+rvv10 | 500 | Na8Li7Cu8Ga7Br30 | 24.201 | 6 | −176714.69736 | 4.6101 6.2404 | −0.021 | 0.0526 |
| Our DFT code | r2scan+rvv10 | 500 | Na8Li7Cu8Ga7Br30 | 24.251 | 6 | −176714.76798 | 4.4905 6.1957 | −0.000 | 0.0028 |
| Our DFT code | r2scan+rvv10 | 500 | Na8Li7Cu8Ga7Br30 | 24.251 | 19 | −176714.76875 | 4.4928 6.1956 | −0.000 | 0.0030 |
| Our DFT code | r2scan (the frozen core as stored) | 500 | Na8Li7Cu8Ga7Br30 | 24.251 | 6 | −176777.43559 | 4.5087 6.2210 | 0.730 | 0.0219 |
| Our DFT code | r2scan (the frozen core as stored) | 500 | Na8Li7Cu8Ga7Br30 | 24.251 | 19 | −176777.43633 | 4.5108 6.2209 | 0.729 | 0.0219 |
| Our DFT code | r2scan (the frozen core as stored) | 500 | Na8Li7Cu8Ga7Br30 | 24.251 | 19 | −176777.43633 | 4.5108 6.2209 |  |  |
| Our DFT code | hse06 (the frozen core as stored) | 500 | Na8Li7Cu8Ga7Br30 | 24.251 | 3 | −176417.13678 | 3.7393 6.4124 |  |  |
| Our DFT code | r2scan (the frozen core as stored) | 500 | Na8Li7Cu8Ga7Br30 | 24.251 | 10 | −176777.43634 | 4.5107 6.2209 | 0.729 | 0.0219 |
| VASP | r2scan | 330 | Na8Li7Cu8Ga7Br30 | 24.251 | 10 | −674.67642 |  | 0.671 | 0.0334 |
| VASP | r2scan+rvv10 | 330 | Na8Li7Cu8Ga7Br30 | 24.251 | 10 | −660.53438 |  | −0.002 | 0.0290 |
| Our DFT code | r2scan | 500 | Na8Li7Cu8Ga7Br30 | 24.251 | 6 | −176777.41886 | 4.5120 6.2276 | 0.746 | 0.0199 |
| Our DFT code | r2scan | 500 | Na8Li7Cu8Ga7Br30 | 24.251 | 19 | −176777.41960 | 4.5141 6.2276 | 0.746 | 0.0199 |
| Our DFT code | r2scan | 500 | Na8Li7Cu8Ga7Br30 | 24.251 | 6 | −176777.41886 | 4.5120 6.2276 |  |  |
| Our DFT code | r2scan | 500 | Na8Li7Cu8Ga7Br30 | 24.251 | 7 | −176777.41936 | 4.5172 6.2276 |  |  |

Its other runs
| Program | Run | Functional | Cutoff or basis | Atoms | k-mesh | Charge | Energy (eV) | Levels round the gap (eV) |
| --- | --- | --- | --- | --- | --- | --- | --- | --- |
| VASP | supercell | pbesol | 300 eV | 60 | one point |  | −195.05285 | 1.509 1.646 3.299 3.464 |
| VASP | supercell | pbesol | 300 eV | 61 | one point | +1 | −200.51831 | 1.635 1.723 3.279 3.566 |
| VASP | supercell | pbesol | 300 eV | 61 | one point | +1 | −200.46498 | 1.628 1.768 3.386 3.483 |
| VASP | supercell | pbesol | 300 eV | 61 | one point | +3 | −204.18104 | 1.570 1.617 2.224 3.382 |
| VASP | supercell | pbesol | 300 eV | 61 | one point | +3 | −203.82899 | 1.488 1.599 1.797 3.435 |
| VASP | supercell | pbesol | 300 eV | 61 | one point | -1 | −195.02996 | 1.764 2.101 3.497 3.813 |
| VASP | supercell | pbesol | 300 eV | 61 | one point | -1 | −195.00594 | 1.738 2.452 3.398 3.799 |
| VASP | supercell | pbesol | 300 eV | 61 | one point |  | −198.06017 | 1.587 2.430 3.365 3.405; 1.501 1.601 2.595 3.426 |
| VASP | supercell | pbesol | 300 eV | 61 | one point | +2 | −202.14507 | 1.484 1.492 3.290 3.578; 1.479 1.541 1.593 3.301 |
| VASP | supercell | pbesol | 300 eV | 61 | one point | +2 | −202.22691 | 1.563 1.786 3.402 3.533; 1.561 1.598 1.914 3.455 |
| VASP | supercell | r2scan+rvv10 | 330 eV | 60 | one point |  | −660.56532 | 1.672 1.833 3.676 3.836 |
| VASP | supercell | r2scan+rvv10 | 330 eV | 61 | one point | +1 | −672.36046 | 1.802 1.895 3.623 3.943 |
| VASP | supercell | r2scan+rvv10 | 330 eV | 61 | one point | +3 | −676.26452 | 1.718 1.740 2.392 3.758 |
| VASP | supercell | r2scan+rvv10 | 330 eV | 61 | one point | +2 | −674.18552 | 1.573 1.590 3.648 3.966; 1.600 1.667 1.784 3.660 |
